# Thermoelectric transport: Cs15Na3Nb2V2AsPO24, polymorph S236

The nominal charges in Cs15Na3Nb2V2AsPO24 are Cs +1, Na +1, Nb +5, V +5, As +5, P +5 and O -2.

Seebeck coefficient from the bands alone at 300 K, by net doping, for S236 with a gap of 7.29 eV, in μV/K (VASP, r²SCAN without spin–orbit coupling; BoltzTraP2; ± is the largest change with a tenth of the k-points left out)
| State | Carriers | 10¹⁸ per cm³ | 10¹⁹ | 10²⁰ | 10¹⁹, with the rate following the density of states |
| --- | --- | --- | --- | --- | --- |
| S236 | electrons (too heavy for band transport) | −637 | −439 ± 1 | −241 | −402 |

Flat bands
The holes of S236 have a mass over 30, so a band's Seebeck coefficient doesn't apply to them.

No power factor or zT
Neither is given for holes and electrons, since their scattering wasn't calculated.
